# More states and competing phases in DFT: LiErAlPbBr9

DFT here is VASP in r²SCAN+rVV10.

S4, as DFT relaxed it:
P1; a 10.186, b 10.241, c 16.168, α 101.8, β 93.2, γ 93.1
Li 0.867 0.666 0.273
Li 0.358 0.160 0.283
Li 0.069 0.995 0.360
Li 0.681 0.293 0.172
Er 0.240 0.369 0.484
Er 0.932 0.238 0.600
Er 0.755 0.879 0.482
Er 0.436 0.738 0.602
Al 0.001 0.454 0.097
Al 0.987 0.777 0.868
Al 0.522 0.980 0.103
Al 0.484 0.277 0.865
Pb 0.560 0.507 0.358
Pb 0.181 0.809 0.146
Pb 0.809 0.431 0.829
Pb 0.316 0.932 0.832
Br 0.620 0.547 0.197
Br 0.572 0.452 0.968
Br 0.763 0.744 0.872
Br 0.904 0.172 0.753
Br 0.936 0.392 0.219
Br 0.009 0.976 0.539
Br 0.835 0.623 0.430
Br 0.978 0.288 0.439
Br 0.187 0.639 0.533
Br 0.129 0.748 0.304
Br 0.192 0.326 0.644
Br 0.088 0.581 0.878
Br 0.226 0.488 0.097
Br 0.849 0.485 0.661
Br 0.276 0.406 0.323
Br 0.045 0.832 0.743
Br 0.905 0.657 0.092
Br 0.917 0.291 0.984
Br 0.112 0.069 0.219
Br 0.077 0.948 0.976
Br 0.260 0.239 0.869
Br 0.413 0.674 0.756
Br 0.460 0.906 0.225
Br 0.499 0.467 0.545
Br 0.310 0.115 0.434
Br 0.485 0.805 0.444
Br 0.682 0.137 0.535
Br 0.622 0.238 0.314
Br 0.700 0.817 0.638
Br 0.587 0.083 0.878
Br 0.743 0.029 0.104
Br 0.352 0.983 0.663
Br 0.805 0.916 0.325
Br 0.542 0.326 0.738
Br 0.417 0.175 0.101
Br 0.437 0.808 0.994
Li has 5 or 6 Br at 2.56–3.07 Å (and the next at 3.23); Er has 6 Br at 2.71–2.85 Å; Al has 4 Br at 2.28–2.36 Å; Pb has 5 to 7 Br at 2.81–3.45 Å (and the next at 3.48).

The relaxation of S4 on the coarser k-mesh, printed by the script:
step   energy/eV  volume/Å³  force/(eV/Å)  pressure/GPa  cycles
   1  -950.64494   1633.024        0.2585         0.381      10
   2  -950.64054   1665.887        0.2545         0.137      10
   3  -950.68994   1644.811        0.0233         0.028      10

VASP's OSZICAR for S4, on the final 3×3×2 k-mesh:
       N       E                     dE             d eps       ncg     rms          rms(c)
DAV:   1    -0.950711355189E+03   -0.95071E+03   -0.88546E+00  7752   0.118E+01    0.417E+00
DAV:   2    -0.950697973083E+03    0.13382E-01   -0.69486E-01  9800   0.479E+00    0.294E+00
DAV:   3    -0.950693548099E+03    0.44250E-02   -0.23523E-01  9696   0.168E+00    0.861E-01
DAV:   4    -0.950689005152E+03    0.45429E-02   -0.33825E-02  9536   0.821E-01    0.484E-01
DAV:   5    -0.950689282127E+03   -0.27698E-03   -0.72275E-03  9784   0.274E-01    0.125E-01
DAV:   6    -0.950689165573E+03    0.11655E-03   -0.10507E-03  9400   0.147E-01    0.100E-01
DAV:   7    -0.950689204910E+03   -0.39337E-04   -0.23630E-04  7288   0.515E-02    0.170E-02
DAV:   8    -0.950689219515E+03   -0.14604E-04   -0.22054E-05  4464   0.288E-02
   1 F= -.95068922E+03 E0= -.95068922E+03  d E =-.747861E-78

S5, as DFT relaxed it:
P1; a 7.866, b 11.065, c 19.884, α 94.4, β 90.6, γ 107.1
Li 0.477 0.381 0.786
Li 0.379 0.948 0.814
Li 0.565 0.614 0.263
Li 0.374 0.955 0.313
Er 0.830 0.918 0.819
Er 0.160 0.063 0.666
Er 0.838 0.929 0.319
Er 0.179 0.075 0.168
Al 0.793 0.486 0.614
Al 0.206 0.505 0.873
Al 0.803 0.488 0.111
Al 0.191 0.496 0.377
Pb 0.995 0.205 0.990
Pb 0.004 0.777 0.505
Pb 0.989 0.210 0.490
Pb 0.014 0.786 0.005
Br 0.547 0.831 0.737
Br 0.329 0.939 0.577
Br 0.770 0.494 0.730
Br 0.696 0.274 0.571
Br 0.090 0.571 0.588
Br 0.142 0.006 0.909
Br 0.764 0.702 0.883
Br 0.065 0.839 0.733
Br 0.254 0.500 0.760
Br 0.304 0.714 0.919
Br 0.373 0.384 0.917
Br 0.859 0.978 0.577
Br 0.240 0.286 0.607
Br 0.955 0.148 0.760
Br 0.914 0.415 0.901
Br 0.453 0.154 0.751
Br 0.640 0.609 0.568
Br 0.656 0.037 0.909
Br 0.551 0.829 0.234
Br 0.344 0.950 0.079
Br 0.761 0.479 0.225
Br 0.703 0.279 0.064
Br 0.100 0.576 0.087
Br 0.133 0.004 0.411
Br 0.750 0.700 0.375
Br 0.064 0.843 0.232
Br 0.240 0.492 0.263
Br 0.292 0.708 0.419
Br 0.345 0.376 0.427
Br 0.870 0.986 0.078
Br 0.252 0.293 0.105
Br 0.948 0.151 0.257
Br 0.895 0.412 0.402
Br 0.448 0.159 0.258
Br 0.649 0.615 0.068
Br 0.648 0.033 0.408
Li has 4 or 5 Br at 2.50–2.86 Å (and the next at 3.37); Er has 6 Br at 2.64–2.90 Å; Al has 4 Br at 2.29–2.34 Å; Pb has 7 Br at 2.94–3.46 Å.

The relaxation of S5 on the coarser k-mesh, printed by the script:
step   energy/eV  volume/Å³  force/(eV/Å)  pressure/GPa  cycles
   1  -950.67121   1631.937        0.1556           0.4       9
   2  -950.67193   1664.783        0.1603          0.12      10
   3  -950.71312   1648.376        0.0189         0.017      10

VASP's OSZICAR for S5, on the final 3×2×2 k-mesh:
       N       E                     dE             d eps       ncg     rms          rms(c)
DAV:   1    -0.950762372836E+03   -0.95076E+03   -0.88321E+00  6312   0.118E+01    0.418E+00
DAV:   2    -0.950745875027E+03    0.16498E-01   -0.62964E-01  7872   0.457E+00    0.289E+00
DAV:   3    -0.950743518743E+03    0.23563E-02   -0.23425E-01  7536   0.169E+00    0.853E-01
DAV:   4    -0.950739200695E+03    0.43180E-02   -0.34711E-02  7640   0.832E-01    0.449E-01
DAV:   5    -0.950739400218E+03   -0.19952E-03   -0.79510E-03  7848   0.286E-01    0.117E-01
DAV:   6    -0.950739285073E+03    0.11515E-03   -0.10614E-03  7504   0.140E-01    0.864E-02
DAV:   7    -0.950739326974E+03   -0.41901E-04   -0.94443E-05  4272   0.495E-02    0.237E-02
DAV:   8    -0.950739344941E+03   -0.17967E-04   -0.15094E-04  4696   0.448E-02    0.150E-02
DAV:   9    -0.950739346380E+03   -0.14382E-05   -0.13047E-05  3264   0.319E-02
   1 F= -.95073935E+03 E0= -.95073935E+03  d E =-.459239E-24

S6, as DFT relaxed it:
P1; a 9.941, b 11.061, c 15.762, α 107.1, β 90.9, γ 94.3
Li 0.479 0.395 0.713
Li 0.377 0.055 0.803
Li 0.583 0.403 0.227
Li 0.375 0.050 0.303
Er 0.371 0.080 0.573
Er 0.661 0.935 0.906
Er 0.356 0.084 0.073
Er 0.673 0.937 0.405
Al 0.789 0.521 0.596
Al 0.242 0.510 0.895
Al 0.767 0.524 0.092
Al 0.261 0.507 0.393
Pb 0.017 0.797 0.993
Pb 0.989 0.220 0.986
Pb 0.031 0.793 0.494
Pb 0.999 0.222 0.486
Br 0.540 0.180 0.717
Br 0.840 0.060 0.823
Br 0.562 0.529 0.616
Br 0.884 0.730 0.645
Br 0.819 0.432 0.946
Br 0.176 0.001 0.921
Br 0.257 0.308 0.616
Br 0.532 0.167 0.960
Br 0.471 0.513 0.875
Br 0.157 0.297 0.842
Br 0.147 0.630 0.817
Br 0.856 0.023 0.557
Br 0.783 0.715 0.869
Br 0.497 0.859 0.519
Br 0.212 0.594 0.541
Br 0.485 0.850 0.768
Br 0.875 0.391 0.670
Br 0.191 0.975 0.665
Br 0.532 0.173 0.215
Br 0.851 0.066 0.324
Br 0.540 0.522 0.115
Br 0.858 0.733 0.140
Br 0.838 0.436 0.447
Br 0.188 0.000 0.423
Br 0.235 0.304 0.113
Br 0.544 0.168 0.461
Br 0.491 0.516 0.376
Br 0.178 0.294 0.345
Br 0.159 0.624 0.315
Br 0.843 0.025 0.058
Br 0.797 0.718 0.368
Br 0.480 0.859 0.018
Br 0.191 0.594 0.042
Br 0.495 0.850 0.269
Br 0.850 0.401 0.175
Br 0.184 0.972 0.166
Li has 4 or 5 Br at 2.50–2.89 Å; Er has 6 Br at 2.66–2.87 Å; Al has 4 Br at 2.29–2.34 Å; Pb has 7 Br at 2.93–3.44 Å.

The relaxation of S6 on the coarser k-mesh, printed by the script:
step   energy/eV  volume/Å³  force/(eV/Å)  pressure/GPa  cycles
   1  -950.66501   1633.125        0.1538         0.396       9
   2  -950.66607   1665.995        0.1525          0.12      10
   3  -950.70614    1650.06        0.0158         0.013      10

VASP's OSZICAR for S6, on the final 3×2×2 k-mesh:
       N       E                     dE             d eps       ncg     rms          rms(c)
DAV:   1    -0.950755211157E+03   -0.95076E+03   -0.88145E+00  6296   0.119E+01    0.417E+00
DAV:   2    -0.950737882703E+03    0.17328E-01   -0.63535E-01  7872   0.458E+00    0.290E+00
DAV:   3    -0.950734892532E+03    0.29902E-02   -0.23303E-01  7520   0.169E+00    0.865E-01
DAV:   4    -0.950730814053E+03    0.40785E-02   -0.34843E-02  7632   0.832E-01    0.491E-01
DAV:   5    -0.950731137450E+03   -0.32340E-03   -0.77119E-03  7872   0.287E-01    0.124E-01
DAV:   6    -0.950731011374E+03    0.12608E-03   -0.10434E-03  7480   0.142E-01    0.891E-02
DAV:   7    -0.950731051650E+03   -0.40277E-04   -0.85554E-05  4160   0.492E-02    0.251E-02
DAV:   8    -0.950731068406E+03   -0.16756E-04   -0.14447E-04  4632   0.458E-02    0.155E-02
DAV:   9    -0.950731070765E+03   -0.23592E-05   -0.14312E-05  3280   0.326E-02
   1 F= -.95073107E+03 E0= -.95073107E+03  d E =-.167047E-39

S8, as DFT relaxed it:
P1; a 9.937, b 11.071, c 15.736, α 107.1, β 90.6, γ 94.5
Li 0.418 0.610 0.748
Li 0.364 0.042 0.798
Li 0.469 0.386 0.211
Li 0.367 0.047 0.310
Er 0.355 0.080 0.579
Er 0.669 0.929 0.910
Er 0.361 0.071 0.074
Er 0.654 0.928 0.406
Al 0.764 0.511 0.592
Al 0.252 0.495 0.892
Al 0.777 0.511 0.093
Al 0.237 0.503 0.395
Pb 0.023 0.790 0.999
Pb 0.988 0.217 0.987
Pb 0.008 0.791 0.494
Pb 0.982 0.216 0.490
Br 0.519 0.167 0.721
Br 0.842 0.055 0.826
Br 0.533 0.502 0.605
Br 0.849 0.723 0.641
Br 0.828 0.425 0.945
Br 0.180 0.993 0.923
Br 0.227 0.297 0.615
Br 0.538 0.156 0.962
Br 0.478 0.500 0.865
Br 0.163 0.284 0.844
Br 0.160 0.614 0.810
Br 0.835 0.016 0.559
Br 0.791 0.709 0.871
Br 0.473 0.852 0.518
Br 0.186 0.587 0.543
Br 0.493 0.839 0.768
Br 0.857 0.390 0.670
Br 0.176 0.962 0.667
Br 0.528 0.171 0.218
Br 0.835 0.052 0.324
Br 0.549 0.520 0.111
Br 0.872 0.720 0.144
Br 0.816 0.425 0.444
Br 0.171 0.995 0.425
Br 0.246 0.298 0.115
Br 0.527 0.159 0.461
Br 0.465 0.509 0.371
Br 0.155 0.290 0.345
Br 0.137 0.621 0.317
Br 0.847 0.014 0.061
Br 0.777 0.709 0.368
Br 0.481 0.846 0.017
Br 0.200 0.584 0.039
Br 0.478 0.843 0.268
Br 0.861 0.382 0.169
Br 0.180 0.965 0.167
Li has 4 or 5 Br at 2.50–2.99 Å (and the next at 3.38); Er has 6 Br at 2.65–2.89 Å; Al has 4 Br at 2.29–2.33 Å; Pb has 7 Br at 2.92–3.41 Å.

The relaxation of S8 on the coarser k-mesh, printed by the script:
step   energy/eV  volume/Å³  force/(eV/Å)  pressure/GPa  cycles
   1  -950.63835   1632.874        0.1473         0.397       9
   2  -950.63774   1665.737          0.16         0.124      10
   3  -950.67811   1648.835        0.0328         0.016      11

VASP's OSZICAR for S8, on the final 3×2×2 k-mesh:
       N       E                     dE             d eps       ncg     rms          rms(c)
DAV:   1    -0.950726839959E+03   -0.95073E+03   -0.88166E+00  6312   0.118E+01    0.418E+00
DAV:   2    -0.950710948333E+03    0.15892E-01   -0.63510E-01  7872   0.458E+00    0.290E+00
DAV:   3    -0.950707666124E+03    0.32822E-02   -0.22955E-01  7560   0.167E+00    0.880E-01
DAV:   4    -0.950704293568E+03    0.33726E-02   -0.33740E-02  7656   0.824E-01    0.480E-01
DAV:   5    -0.950704454218E+03   -0.16065E-03   -0.77895E-03  7856   0.285E-01    0.116E-01
DAV:   6    -0.950704349018E+03    0.10520E-03   -0.10787E-03  7504   0.144E-01    0.863E-02
DAV:   7    -0.950704388649E+03   -0.39631E-04   -0.10114E-04  4392   0.489E-02    0.261E-02
DAV:   8    -0.950704408032E+03   -0.19383E-04   -0.11484E-04  4368   0.445E-02    0.115E-02
DAV:   9    -0.950704410168E+03   -0.21363E-05   -0.14866E-05  3432   0.334E-02
   1 F= -.95070441E+03 E0= -.95070441E+03  d E =-.858669E-19

S11, as DFT relaxed it:
P1; a 8.876, b 12.002, c 17.019, α 69.5, β 79.3, γ 83.1
Li 0.311 0.196 0.275
Li 0.601 0.947 0.366
Li 0.802 0.704 0.282
Li 0.965 0.426 0.182
Er 0.933 0.699 0.484
Er 0.258 0.439 0.602
Er 0.445 0.188 0.484
Er 0.756 0.937 0.602
Al 0.684 0.657 0.105
Al 0.196 0.715 0.867
Al 0.159 0.174 0.097
Al 0.692 0.212 0.872
Pb 0.507 0.950 0.151
Pb 0.346 0.431 0.833
Pb 0.844 0.925 0.835
Pb 0.130 0.457 0.356
Br 0.768 0.943 0.225
Br 0.314 0.574 0.970
Br 0.181 0.903 0.875
Br 0.085 0.427 0.752
Br 0.522 0.673 0.228
Br 0.479 0.942 0.538
Br 0.660 0.700 0.434
Br 0.433 0.435 0.445
Br 0.223 0.684 0.531
Br 0.343 0.959 0.308
Br 0.787 0.692 0.645
Br 0.947 0.660 0.878
Br 0.171 0.985 0.091
Br 0.012 0.945 0.666
Br 0.074 0.722 0.321
Br 0.330 0.700 0.740
Br 0.411 0.221 0.094
Br 0.061 0.315 0.985
Br 0.252 0.436 0.196
Br 0.797 0.070 0.983
Br 0.682 0.401 0.879
Br 0.583 0.921 0.755
Br 0.011 0.188 0.221
Br 0.972 0.449 0.543
Br 0.168 0.186 0.432
Br 0.913 0.943 0.442
Br 0.721 0.183 0.539
Br 0.834 0.459 0.319
Br 0.280 0.194 0.640
Br 0.445 0.160 0.877
Br 0.712 0.466 0.104
Br 0.515 0.443 0.664
Br 0.580 0.196 0.325
Br 0.839 0.196 0.749
Br 0.922 0.716 0.106
Br 0.570 0.794 0.995
Li has 4 to 6 Br at 2.55–3.00 Å (and the next at 3.25); Er has 6 Br at 2.70–2.87 Å; Al has 4 Br at 2.29–2.36 Å; Pb has 5 to 7 Br at 2.81–3.46 Å (and the next at 3.49).

The relaxation of S11 on the coarser k-mesh, printed by the script:
step   energy/eV  volume/Å³  force/(eV/Å)  pressure/GPa  cycles
   1  -950.52572   1654.078        0.2599         0.368      10
   2  -950.52041   1687.369        0.2553         0.131      10
   3  -950.57279   1665.424        0.0255         0.024      10

VASP's OSZICAR for S11, on the final 3×2×2 k-mesh:
       N       E                     dE             d eps       ncg     rms          rms(c)
DAV:   1    -0.950586592876E+03   -0.95059E+03   -0.88352E+00  6248   0.118E+01    0.414E+00
DAV:   2    -0.950571029242E+03    0.15564E-01   -0.67544E-01  7840   0.460E+00    0.293E+00
DAV:   3    -0.950567522695E+03    0.35065E-02   -0.24702E-01  7624   0.174E+00    0.824E-01
DAV:   4    -0.950561770100E+03    0.57526E-02   -0.38132E-02  7560   0.852E-01    0.512E-01
DAV:   5    -0.950562177161E+03   -0.40706E-03   -0.79749E-03  7840   0.290E-01    0.128E-01
DAV:   6    -0.950562015793E+03    0.16137E-03   -0.11456E-03  7544   0.152E-01    0.102E-01
DAV:   7    -0.950562050123E+03   -0.34330E-04   -0.24464E-04  5968   0.527E-02    0.224E-02
DAV:   8    -0.950562066297E+03   -0.16174E-04   -0.19193E-05  3520   0.302E-02    0.146E-02
DAV:   9    -0.950562075350E+03   -0.90532E-05   -0.11114E-05  3296   0.300E-02
   1 F= -.95056208E+03 E0= -.95056208E+03  d E =-.633474E-50

S14, as DFT relaxed it:
P1; a 10.972, b 12.519, c 13.020, α 103.7, β 96.4, γ 104.0
Li 0.387 0.450 0.011
Li 0.045 0.493 0.156
Li 0.626 0.047 0.528
Li 0.245 0.057 0.667
Er 0.926 0.735 0.114
Er 0.067 0.254 0.929
Er 0.938 0.238 0.609
Er 0.075 0.762 0.430
Al 0.503 0.518 0.307
Al 0.514 0.492 0.741
Al 0.505 0.018 0.811
Al 0.506 0.986 0.235
Pb 0.216 0.492 0.527
Pb 0.791 0.517 0.523
Pb 0.207 0.984 0.030
Pb 0.790 0.002 0.023
Br 0.837 0.509 0.065
Br 0.962 0.260 0.108
Br 0.505 0.610 0.174
Br 0.290 0.423 0.300
Br 0.588 0.144 0.978
Br 0.015 0.482 0.669
Br 0.707 0.760 0.013
Br 0.851 0.265 0.808
Br 0.524 0.399 0.873
Br 0.723 0.592 0.744
Br 0.380 0.608 0.772
Br 0.993 0.514 0.370
Br 0.299 0.242 0.024
Br 0.156 0.724 0.229
Br 0.422 0.859 0.066
Br 0.170 0.485 0.988
Br 0.626 0.392 0.281
Br 0.056 0.745 0.946
Br 0.836 0.012 0.566
Br 0.954 0.755 0.601
Br 0.496 0.113 0.677
Br 0.287 0.930 0.798
Br 0.586 0.646 0.476
Br 0.014 0.982 0.174
Br 0.710 0.254 0.514
Br 0.849 0.764 0.312
Br 0.499 0.891 0.366
Br 0.719 0.079 0.243
Br 0.381 0.111 0.263
Br 0.991 0.013 0.873
Br 0.296 0.740 0.531
Br 0.169 0.238 0.735
Br 0.432 0.365 0.572
Br 0.175 0.988 0.473
Br 0.624 0.891 0.777
Br 0.062 0.244 0.443
Li has 4 or 5 Br at 2.43–2.87 Å; Er has 6 Br at 2.65–2.89 Å; Al has 4 Br at 2.28–2.35 Å; Pb has 7 Br at 2.92–3.30 Å.

The relaxation of S14 on the coarser k-mesh, printed by the script:
step   energy/eV  volume/Å³  force/(eV/Å)  pressure/GPa  cycles
   1  -950.53367   1640.183        0.1505         0.402       8
   2  -950.53816   1673.197        0.1494         0.134      11
   3  -950.58316   1658.458         0.025         0.017      11

VASP's OSZICAR for S14, on the final 3×2×2 k-mesh:
       N       E                     dE             d eps       ncg     rms          rms(c)
DAV:   1    -0.950636692245E+03   -0.95064E+03   -0.88129E+00  6312   0.119E+01    0.421E+00
DAV:   2    -0.950620096557E+03    0.16596E-01   -0.62853E-01  7840   0.457E+00    0.289E+00
DAV:   3    -0.950617411406E+03    0.26852E-02   -0.21526E-01  7504   0.162E+00    0.915E-01
DAV:   4    -0.950614820897E+03    0.25905E-02   -0.30620E-02  7576   0.794E-01    0.441E-01
DAV:   5    -0.950615173904E+03   -0.35301E-03   -0.61051E-03  7840   0.269E-01    0.105E-01
DAV:   6    -0.950615078817E+03    0.95088E-04   -0.77067E-04  7456   0.125E-01    0.766E-02
DAV:   7    -0.950615109916E+03   -0.31099E-04   -0.76334E-05  4000   0.457E-02    0.178E-02
DAV:   8    -0.950615102514E+03    0.74021E-05   -0.34739E-05  3488   0.467E-02
   1 F= -.95061510E+03 E0= -.95061510E+03  d E =-.256881E-20

S15, as DFT relaxed it:
P1; a 10.183, b 10.270, c 16.123, α 102.2, β 93.0, γ 92.9
Li 0.880 0.681 0.280
Li 0.350 0.160 0.283
Li 0.071 0.001 0.367
Li 0.308 0.945 0.791
Er 0.243 0.378 0.488
Er 0.932 0.244 0.603
Er 0.755 0.886 0.484
Er 0.435 0.752 0.608
Al 0.011 0.457 0.099
Al 0.997 0.780 0.869
Al 0.510 0.951 0.100
Al 0.479 0.252 0.866
Pb 0.573 0.506 0.371
Pb 0.176 0.814 0.144
Pb 0.805 0.439 0.830
Pb 0.675 0.298 0.129
Br 0.613 0.572 0.208
Br 0.558 0.429 0.977
Br 0.770 0.746 0.869
Br 0.902 0.179 0.754
Br 0.947 0.404 0.225
Br 0.011 0.983 0.539
Br 0.844 0.632 0.433
Br 0.982 0.294 0.441
Br 0.189 0.645 0.533
Br 0.131 0.754 0.306
Br 0.191 0.335 0.647
Br 0.087 0.577 0.877
Br 0.233 0.490 0.097
Br 0.844 0.490 0.663
Br 0.289 0.413 0.326
Br 0.058 0.849 0.750
Br 0.904 0.651 0.092
Br 0.918 0.287 0.992
Br 0.108 0.075 0.223
Br 0.070 0.943 0.987
Br 0.257 0.204 0.866
Br 0.405 0.710 0.762
Br 0.452 0.906 0.230
Br 0.499 0.474 0.552
Br 0.316 0.123 0.434
Br 0.491 0.796 0.439
Br 0.683 0.145 0.534
Br 0.631 0.235 0.295
Br 0.702 0.825 0.639
Br 0.588 0.066 0.875
Br 0.733 0.990 0.096
Br 0.355 0.997 0.648
Br 0.805 0.921 0.325
Br 0.534 0.335 0.747
Br 0.403 0.147 0.093
Br 0.419 0.778 0.997
Li has 4 to 6 Br at 2.54–3.02 Å (and the next at 3.12); Er has 6 Br at 2.64–2.94 Å; Al has 4 Br at 2.27–2.36 Å; Pb has 5 to 7 Br at 2.84–3.39 Å (and the next at 3.49).

The relaxation of S15 on the coarser k-mesh, printed by the script:
step   energy/eV  volume/Å³  force/(eV/Å)  pressure/GPa  cycles
   1  -950.53064   1630.258        0.2461         0.378      10
   2  -950.52595   1663.069        0.2468         0.131      10
   3  -950.57542    1642.58         0.018         0.019      10

VASP's OSZICAR for S15, on the final 3×3×2 k-mesh:
       N       E                     dE             d eps       ncg     rms          rms(c)
DAV:   1    -0.950594984705E+03   -0.95059E+03   -0.88514E+00  7824   0.118E+01    0.415E+00
DAV:   2    -0.950581675823E+03    0.13309E-01   -0.67284E-01  9800   0.467E+00    0.293E+00
DAV:   3    -0.950578016196E+03    0.36596E-02   -0.23908E-01  9488   0.173E+00    0.844E-01
DAV:   4    -0.950573624867E+03    0.43913E-02   -0.33660E-02  9536   0.830E-01    0.502E-01
DAV:   5    -0.950573849703E+03   -0.22484E-03   -0.82964E-03  9776   0.282E-01    0.129E-01
DAV:   6    -0.950573707033E+03    0.14267E-03   -0.12573E-03  9472   0.153E-01    0.106E-01
DAV:   7    -0.950573745954E+03   -0.38921E-04   -0.10346E-04  5400   0.514E-02    0.333E-02
DAV:   8    -0.950573777802E+03   -0.31847E-04   -0.14292E-04  5656   0.437E-02    0.156E-02
DAV:   9    -0.950573780470E+03   -0.26683E-05   -0.13850E-05  4240   0.326E-02
   1 F= -.95057378E+03 E0= -.95057378E+03  d E =-.171271E-20

S49, as DFT relaxed it:
P21/c; a 12.439, b 10.512, c 13.945, α 90.0, β 116.6, γ 90.0
Li 4e 0.332 0.481 0.136
Er 4e 0.000 0.014 0.744
Al 4e 0.516 0.762 0.727
Pb 4e 0.091 0.786 0.007
Br 4e 0.038 0.262 0.834
Br 4e 0.116 0.083 0.627
Br 4e 0.211 0.585 0.928
Br 4e 0.876 0.957 0.860
Br 4e 0.791 0.443 0.587
Br 4e 0.455 0.083 0.851
Br 4e 0.320 0.772 0.715
Br 4e 0.462 0.438 0.859
Br 4e 0.638 0.745 0.409
Li has 6 Br at 2.63–2.85 Å; Er has 6 Br at 2.71–2.83 Å; Al has 4 Br at 2.29–2.37 Å; Pb has 7 Br at 2.89–3.30 Å.

The relaxation of S49 on the coarser k-mesh, printed by the script:
step   energy/eV  volume/Å³  force/(eV/Å)  pressure/GPa  cycles
   1  -950.45396   1619.013        0.1494         0.365       9
   2  -950.44589   1651.595        0.1445         0.064      11
   3  -950.49897   1630.518        0.0115         0.013      10

VASP's OSZICAR for S49, on the final 2×2×2 k-mesh:
       N       E                     dE             d eps       ncg     rms          rms(c)
DAV:   1    -0.950506493142E+03   -0.95051E+03   -0.89847E+00  6171   0.117E+01    0.426E+00
DAV:   2    -0.950500395007E+03    0.60981E-02   -0.74647E-01  7863   0.437E+00    0.310E+00
DAV:   3    -0.950490205069E+03    0.10190E-01   -0.20519E-01  7449   0.158E+00    0.993E-01
DAV:   4    -0.950489090337E+03    0.11147E-02   -0.29544E-02  7701   0.679E-01    0.453E-01
DAV:   5    -0.950489048866E+03    0.41471E-04   -0.42721E-03  7845   0.254E-01    0.135E-01
DAV:   6    -0.950489021924E+03    0.26942E-04   -0.54222E-04  7584   0.117E-01    0.103E-01
DAV:   7    -0.950489058879E+03   -0.36955E-04   -0.32947E-04  6441   0.538E-02    0.428E-02
DAV:   8    -0.950489030261E+03    0.28618E-04   -0.38208E-05  3660   0.326E-02    0.171E-02
DAV:   9    -0.950489031775E+03   -0.15142E-05   -0.15215E-05  3120   0.377E-02
   1 F= -.95048903E+03 E0= -.95048903E+03  d E =-.979412E-88

S74, as DFT relaxed it:
P21; a 6.996, b 10.420, c 11.376, α 90.0, β 96.7, γ 90.0
Li 2a 0.118 0.424 0.093
Er 2a 0.005 0.392 0.498
Al 2a 0.406 0.748 0.991
Pb 2a 0.438 0.107 0.411
Br 2a 0.131 0.643 0.459
Br 2a 0.663 0.464 0.377
Br 2a 0.120 0.958 0.293
Br 2a 0.365 0.340 0.611
Br 2a 0.856 0.812 0.707
Br 2a 0.643 0.127 0.179
Br 2a 0.281 0.639 0.142
Br 2a 0.272 0.289 0.948
Br 2a 0.247 0.942 0.962
Li has 4 Br at 2.51–2.56 Å; Er has 6 Br at 2.72–2.82 Å; Al has 4 Br at 2.31–2.32 Å; Pb has 7 Br at 2.91–3.40 Å.

The relaxation of S74 on the coarser k-mesh, printed by the script:
step   energy/eV  volume/Å³  force/(eV/Å)  pressure/GPa  cycles
   1  -475.01251    816.978        0.2049         0.416      12
   2   -475.0129     833.41        0.2029         0.146      11
   3  -475.04972    823.939        0.0465         0.037      10
   4  -475.05203    823.706        0.0193         0.023      11

VASP's OSZICAR for S74, on the final 4×3×2 k-mesh:
       N       E                     dE             d eps       ncg     rms          rms(c)
DAV:   1    -0.475349682104E+03   -0.47535E+03   -0.55179E+00  5280   0.116E+01    0.329E+00
DAV:   2    -0.475150628955E+03    0.19905E+00   -0.67207E-01  5800   0.411E+00    0.199E+00
DAV:   3    -0.475116714750E+03    0.33914E-01   -0.34928E-01  5944   0.225E+00    0.118E+00
DAV:   4    -0.475117384106E+03   -0.66936E-03   -0.53070E-02  5424   0.995E-01    0.822E-01
DAV:   5    -0.475118694382E+03   -0.13103E-02   -0.85856E-03  5520   0.511E-01    0.198E-01
DAV:   6    -0.475118464267E+03    0.23012E-03   -0.12982E-03  5512   0.169E-01    0.136E-01
DAV:   7    -0.475118473675E+03   -0.94073E-05   -0.91089E-05  4768   0.439E-02    0.149E-01
DAV:   8    -0.475118431159E+03    0.42515E-04   -0.67809E-05  4152   0.371E-02    0.161E-01
DAV:   9    -0.475118490018E+03   -0.58859E-04   -0.34328E-04  5368   0.624E-02    0.137E-01
DAV:  10    -0.475118462998E+03    0.27020E-04   -0.65019E-05  4416   0.397E-02    0.110E-01
DAV:  11    -0.475118462088E+03    0.91015E-06   -0.57299E-05  4112   0.234E-02
   1 F= -.47511846E+03 E0= -.47511846E+03  d E =-.443551E-28

AlBr3, as DFT relaxed it:
C2/m; a 6.329, b 10.957, c 6.544, α 90.0, β 108.2, γ 90.0
Al 4g 0.500 0.333 0.000
Br 4i 0.219 0.000 0.233
Br 8j 0.249 0.177 0.770
Al has 6 Br at 2.50 Å.

The relaxation of AlBr3 on the coarser k-mesh, printed by the script:
step   energy/eV  volume/Å³  force/(eV/Å)  pressure/GPa  cycles
   1  -101.70436    227.678        0.0432        -0.844      10
   2  -101.72201    223.145        0.0426          -0.6      10
   3  -101.73638    215.375        0.0068        -0.054      10
   4  -101.73674    215.507        0.0036         0.015       8

VASP's OSZICAR for AlBr3, on the final 5×5×4 k-mesh:
       N       E                     dE             d eps       ncg     rms          rms(c)
DAV:   1    -0.101777725226E+03   -0.10178E+03   -0.12342E+00  2664   0.642E+00    0.168E+00
DAV:   2    -0.101739800990E+03    0.37924E-01   -0.97588E-02  3104   0.142E+00    0.131E+00
DAV:   3    -0.101738128458E+03    0.16725E-02   -0.44078E-02  3192   0.846E-01    0.865E-01
DAV:   4    -0.101738535980E+03   -0.40752E-03   -0.56082E-03  3128   0.370E-01    0.758E-02
DAV:   5    -0.101738261678E+03    0.27430E-03   -0.70616E-04  3104   0.144E-01    0.230E-02
DAV:   6    -0.101738295085E+03   -0.33407E-04   -0.11045E-04  3512   0.452E-02    0.666E-02
DAV:   7    -0.101738280044E+03    0.15041E-04   -0.77431E-06  2968   0.118E-02    0.314E-02
DAV:   8    -0.101738278187E+03    0.18571E-05   -0.67576E-07  2056   0.404E-03
   1 F= -.10173828E+03 E0= -.10173828E+03  d E =-.663184E-19

Li3ErBr6, as DFT relaxed it:
C2; a 6.800, b 11.748, c 6.763, α 90.0, β 109.9, γ 90.0
Li 2a 0.500 0.171 0.000
Li 2a 0.500 0.834 0.000
Li 2b 0.500 0.337 0.500
Er 2a 0.500 0.502 0.000
Br 4c 0.252 0.171 0.239
Br 4c 0.242 0.834 0.252
Br 4c 0.747 0.996 0.243
Li has 6 Br at 2.70–2.83 Å; Er has 6 Br at 2.76 Å.

The relaxation of Li3ErBr6 on the coarser k-mesh, printed by the script:
step   energy/eV  volume/Å³  force/(eV/Å)  pressure/GPa  cycles
   1  -143.15858    264.921        0.0986        -0.388      10
   2  -143.18111    259.657        0.0986        -0.103      10
   3  -143.19719    251.815        0.0521         0.088       9
   4  -143.19942    253.928        0.0245        -0.026      11
   5   -143.2006     253.96         0.012         0.012      10

VASP's OSZICAR for Li3ErBr6, on the final 4×4×4 k-mesh:
       N       E                     dE             d eps       ncg     rms          rms(c)
DAV:   1    -0.143198000608E+03   -0.14320E+03   -0.16710E+00  3576   0.905E+00    0.230E+00
DAV:   2    -0.143201679891E+03   -0.36793E-02   -0.47454E-02  3824   0.118E+00    0.145E+00
DAV:   3    -0.143201598805E+03    0.81086E-04   -0.20974E-02  3384   0.958E-01    0.166E-01
DAV:   4    -0.143201362443E+03    0.23636E-03   -0.15061E-03  3648   0.196E-01    0.668E-02
DAV:   5    -0.143201175065E+03    0.18738E-03   -0.40994E-04  3272   0.104E-01    0.187E-02
DAV:   6    -0.143201144240E+03    0.30825E-04   -0.48497E-05  3224   0.315E-02    0.752E-03
DAV:   7    -0.143201137410E+03    0.68295E-05   -0.22073E-06  2032   0.132E-02    0.331E-03
DAV:   8    -0.143201128309E+03    0.91008E-05   -0.87148E-07  1752   0.151E-02    0.873E-04
DAV:   9    -0.143201127708E+03    0.60088E-06   -0.42707E-07  1664   0.961E-03
   1 F= -.14320113E+03 E0= -.14320113E+03  d E =-.201773E-34

LiPbBr3, as DFT relaxed it:
P21/m; a 6.853, b 4.442, c 10.216, α 90.0, β 91.0, γ 90.0
Li 2e 0.866 0.250 0.587
Pb 2e 0.615 0.250 0.172
Br 2e 0.483 0.750 0.347
Br 2e 0.018 0.750 0.653
Br 2e 0.241 0.250 0.011
Li has 4 Br at 2.50–2.58 Å; Pb has 6 Br at 3.00–3.07 Å.

The relaxation of LiPbBr3 on the coarser k-mesh, printed by the script:
step   energy/eV  volume/Å³  force/(eV/Å)  pressure/GPa  cycles
   1  -210.53883    331.356        0.0341        -0.543      12
   2  -210.56063    324.765        0.0331        -0.318      12
   3  -210.57936    313.985        0.0221        -0.005      11
   4  -210.58359    312.716        0.0211         0.033      11
   5  -210.58628    310.343        0.0527         0.043      11
   6  -210.58841    310.667        0.0307         0.019      11
   7  -210.58737    312.037        0.0443        -0.017      11
   8  -210.58888    310.956        0.0107        -0.011      11

VASP's OSZICAR for LiPbBr3, on the final 5×4×3 k-mesh:
       N       E                     dE             d eps       ncg     rms          rms(c)
DAV:   1    -0.210601061562E+03   -0.21060E+03   -0.15338E+00  3288   0.119E+01    0.178E+00
DAV:   2    -0.210594764614E+03    0.62969E-02   -0.12029E-01  3984   0.305E+00    0.113E+00
DAV:   3    -0.210590629971E+03    0.41346E-02   -0.31358E-02  3544   0.200E+00    0.240E-01
DAV:   4    -0.210591577663E+03   -0.94769E-03   -0.11644E-02  3272   0.553E-01    0.136E-01
DAV:   5    -0.210591324377E+03    0.25329E-03   -0.22417E-03  3536   0.346E-01    0.358E-02
DAV:   6    -0.210591321188E+03    0.31883E-05   -0.43309E-04  2944   0.959E-02    0.214E-02
DAV:   7    -0.210591324402E+03   -0.32132E-05   -0.49236E-05  3424   0.522E-02    0.103E-02
DAV:   8    -0.210591334217E+03   -0.98157E-05   -0.22870E-05  2872   0.253E-02    0.511E-03
DAV:   9    -0.210591334008E+03    0.20930E-06   -0.33991E-06  2104   0.164E-02
   1 F= -.21059133E+03 E0= -.21059133E+03  d E =-.416550E-43

Li2Pb3Br8, as DFT relaxed it:
C2/m; a 13.817, b 8.758, c 7.473, α 90.0, β 111.2, γ 90.0
Li 4i 0.836 0.500 0.386
Pb 2c 0.000 0.000 0.500
Pb 4g 0.000 0.264 0.000
Br 4i 0.134 0.500 0.256
Br 4i 0.632 0.500 0.250
Br 8j 0.870 0.748 0.249
Li has 4 Br at 2.52–2.62 Å; Pb has 6 Br at 2.97–3.12 Å.

The relaxation of Li2Pb3Br8 on the coarser k-mesh, printed by the script:
step   energy/eV  volume/Å³  force/(eV/Å)  pressure/GPa  cycles
   1  -295.17674    435.389        0.0325         -0.54       9
   2  -295.19841    426.729        0.0346        -0.195       9
   3  -295.20175    421.008          0.03         0.041       9
   4  -295.20256    421.698         0.014         0.011      12

VASP's OSZICAR for Li2Pb3Br8, on the final 4×3×3 k-mesh:
       N       E                     dE             d eps       ncg     rms          rms(c)
DAV:   1    -0.295226939122E+03   -0.29523E+03   -0.18635E+00  2600   0.108E+01    0.192E+00
DAV:   2    -0.295204007541E+03    0.22932E-01   -0.15140E-01  3456   0.292E+00    0.120E+00
DAV:   3    -0.295202630696E+03    0.13768E-02   -0.62274E-02  3136   0.143E+00    0.417E-01
DAV:   4    -0.295202148492E+03    0.48220E-03   -0.80338E-03  3128   0.509E-01    0.246E-01
DAV:   5    -0.295202509885E+03   -0.36139E-03   -0.11185E-03  3008   0.234E-01    0.340E-02
DAV:   6    -0.295202542477E+03   -0.32592E-04   -0.14941E-04  3352   0.826E-02    0.110E-02
DAV:   7    -0.295202557290E+03   -0.14813E-04   -0.49432E-06  1776   0.283E-02    0.414E-03
DAV:   8    -0.295202561983E+03   -0.46935E-05   -0.39447E-06  1552   0.168E-02    0.138E-03
DAV:   9    -0.295202565178E+03   -0.31945E-05   -0.20924E-06  1400   0.167E-02
   1 F= -.29520257E+03 E0= -.29520257E+03  d E =-.616514E-18

Al2PbBr8, as DFT relaxed it:
Pc; a 7.373, b 7.241, c 14.113, α 90.0, β 91.0, γ 90.0
Al 2a 0.824 0.050 0.421
Al 2a 0.329 0.448 0.222
Pb 2a 0.881 0.199 0.165
Br 2a 0.345 0.602 0.360
Br 2a 0.279 0.133 0.245
Br 2a 0.595 0.006 0.528
Br 2a 0.091 0.033 0.998
Br 2a 0.836 0.353 0.370
Br 2a 0.581 0.490 0.126
Br 2a 0.088 0.553 0.126
Br 2a 0.785 0.134 0.789
Al has 4 Br at 2.25–2.34 Å; Pb has 7 Br at 3.04–3.20 Å.

The relaxation of Al2PbBr8 on the coarser k-mesh, printed by the script:
step   energy/eV  volume/Å³  force/(eV/Å)  pressure/GPa  cycles
   1   -373.4889     813.65        0.1621        -0.702       8
   2  -373.54036    797.467        0.1557        -0.589       9
   3  -373.59538    777.413         0.112        -0.403       9
   4  -373.62661     745.24        0.0213         0.093      10
   5  -373.63028    753.279        0.0148         0.024      10

VASP's OSZICAR for Al2PbBr8, on the final 3×3×2 k-mesh:
       N       E                     dE             d eps       ncg     rms          rms(c)
DAV:   1    -0.373701461400E+03   -0.37370E+03   -0.33666E+00  2112   0.915E+00    0.269E+00
DAV:   2    -0.373658651842E+03    0.42810E-01   -0.26323E-01  2568   0.228E+00    0.204E+00
DAV:   3    -0.373661896307E+03   -0.32445E-02   -0.17644E-01  2472   0.138E+00    0.637E-01
DAV:   4    -0.373654794978E+03    0.71013E-02   -0.37099E-02  2432   0.596E-01    0.412E-01
DAV:   5    -0.373655315722E+03   -0.52074E-03   -0.32387E-03  2440   0.199E-01    0.216E-01
DAV:   6    -0.373655123647E+03    0.19208E-03   -0.33320E-04  2416   0.991E-02    0.126E-01
DAV:   7    -0.373655156700E+03   -0.33053E-04   -0.61468E-05  2136   0.218E-02    0.878E-02
DAV:   8    -0.373655157301E+03   -0.60085E-06   -0.90190E-06  1352   0.136E-02
   1 F= -.37365516E+03 E0= -.37365516E+03  d E =-.705620E-60
